# The study of a defect in HSE06 for F1-1: Na15TaVSbO15

Its self-consistent runs, the preliminary ones and those for corrections included. Energies and band edges depend on the cutoff and k-points, and different programs and functionals share no zero. A gap that is reported also takes in k-points off these meshes
| Program | Functional | Cutoff (eV) | Cell | Å³/atom | k-points | Energy (eV) | Band edges on its mesh (eV) | Pressure (GPa) | Largest force (eV/Å) |
| --- | --- | --- | --- | --- | --- | --- | --- | --- | --- |
| Our DFT code | r2scan+rvv10 | 500 | Na15Ta1V1Sb1O15 | 13.297 | 10 | −50229.11358 | 4.9079 7.3909 | 0.198 | 0.1117 |
| Our DFT code | r2scan+rvv10 | 500 | Na15Ta1V1Sb1O15 | 13.364 | 10 | −50229.11676 | 4.8647 7.3362 | −0.005 | 0.0059 |
| Our DFT code | r2scan+rvv10 | 500 | Na15Ta1V1Sb1O15 | 13.364 | 32 | −50229.11684 | 4.8653 7.3362 | −0.005 | 0.0058 |
| Our DFT code | r2scan (the frozen core as stored) | 500 | Na15Ta1V1Sb1O15 | 13.364 | 10 | −50245.40253 | 4.8934 7.4335 | 0.716 | 0.0459 |
| Our DFT code | r2scan (the frozen core as stored) | 500 | Na15Ta1V1Sb1O15 | 13.364 | 32 | −50245.40260 | 4.8939 7.4284 | 0.716 | 0.0458 |
| Our DFT code | r2scan (the frozen core as stored) | 500 | Na15Ta1V1Sb1O15 | 13.364 | 32 | −50245.40260 | 4.8939 7.4284 |  |  |
| Our DFT code | hse06 (the frozen core as stored) | 500 | Na15Ta1V1Sb1O15 | 13.364 | 12 | −50161.73732 | 4.1290 7.7302 |  |  |
| Our DFT code | r2scan (the frozen core as stored) | 500 | Na15Ta1V1Sb1O15 | 13.364 | 16 | −50245.40258 | 4.8853 7.4402 | 0.716 | 0.0458 |
| VASP | r2scan | 420 | Na15Ta1V1Sb1O15 | 13.364 | 16 | −298.26217 |  | −0.999 | 0.4174 |
| VASP | r2scan+rvv10 | 420 | Na15Ta1V1Sb1O15 | 13.364 | 16 | −290.65286 |  | −1.751 | 0.4530 |
| Our DFT code | r2scan | 500 | Na15Ta1V1Sb1O15 | 13.364 | 10 | −50245.38974 | 4.8948 7.4363 | 0.745 | 0.0405 |
| Our DFT code | r2scan | 500 | Na15Ta1V1Sb1O15 | 13.364 | 32 | −50245.38981 | 4.8953 7.4312 | 0.745 | 0.0405 |
| Our DFT code | r2scan | 500 | Na15Ta1V1Sb1O15 | 13.364 | 10 | −50245.38974 | 4.8948 7.4363 |  |  |
| Our DFT code | r2scan | 500 | Na15Ta1V1Sb1O15 | 13.364 | 19 | −50245.38977 | 4.8918 7.4322 |  |  |

Its other runs
| Program | Run | Functional | Cutoff or basis | Atoms | k-mesh | Charge | Energy (eV) | Levels round the gap (eV) |
| --- | --- | --- | --- | --- | --- | --- | --- | --- |
| VASP | supercell | pbesol | 300 eV | 66 | one point |  | −374.99421 | 1.966 1.982 4.165 4.194 |
| VASP | supercell | pbesol | 300 eV | 65 | one point | +2 | −368.85640 | 1.823 1.829 1.844 3.369 |
| VASP | supercell | pbesol | 300 eV | 65 | one point | +2 | −372.70478 | 2.045 2.106 4.136 4.183 |
| VASP | supercell | pbesol | 300 eV | 65 | one point | +2 | −372.63780 | 2.053 2.064 3.878 4.167 |
| VASP | supercell | pbesol | 300 eV | 65 | one point |  | −365.56575 | 2.023 3.350 4.130 4.133 |
| VASP | supercell | pbesol | 300 eV | 65 | one point |  | −365.56711 | 2.024 3.354 4.132 4.138 |
| VASP | supercell | pbesol | 300 eV | 65 | one point | -2 | −356.79094 | 3.167 4.383 4.432 4.496 |
| VASP | supercell | pbesol | 300 eV | 65 | one point | -2 | −356.79127 | 3.160 4.390 4.435 4.497 |
| VASP | supercell | pbesol | 300 eV | 65 | one point | -1 | −361.30311 | 3.265 4.316 4.361 4.375; 1.955 3.273 4.575 4.623 |
| VASP | supercell | pbesol | 300 eV | 65 | one point | -1 | −361.30356 | 3.271 4.318 4.359 4.377; 1.952 3.279 4.582 4.622 |
| VASP | supercell | pbesol | 300 eV | 65 | one point | +1 | −369.12524 | 1.960 3.240 4.131 4.145; 1.945 1.965 3.830 4.149 |
| VASP | supercell | pbesol | 300 eV | 65 | one point | +1 | −369.12452 | 1.956 3.216 4.127 4.144; 1.938 1.961 3.810 4.145 |
| VASP | supercell | pbesol | 300 eV | 65 | one point | +1 | −369.12500 | 1.956 3.238 4.133 4.148; 1.940 1.962 3.829 4.152 |
| VASP | supercell | r2scan+rvv10 | 420 eV | 66 | one point |  | −581.33720 | 1.194 1.213 3.674 3.701 |
| VASP | supercell | r2scan+rvv10 | 420 eV | 65 | one point | +2 | −576.92230 | 1.312 1.316 3.439 3.692 |
| VASP | supercell | r2scan+rvv10 | 420 eV | 65 | one point |  | −570.85409 | 1.306 2.700 3.629 3.642 |
| VASP | supercell | r2scan+rvv10 | 420 eV | 65 | one point | +1 | −573.97449 | 1.204 2.444 3.639 3.662; 1.199 1.210 3.433 3.659 |
| VASP | supercell | pbesol | 300 eV | 66 | one point |  | −374.99374 | 1.966 1.983 4.167 4.194 |
| VASP | supercell | hse06 | 420 eV | 65 | one point | +2 | −429.59666 | 0.589 0.597 3.881 4.219 |
| VASP | supercell | hse06 | 420 eV | 66 | one point |  | −434.66901 | 0.466 0.480 4.194 4.221 |
| VASP | supercell | hse06 | 420 eV | 65 | one point | +1 | −426.41397 | 0.468 2.175 4.157 4.188; 0.464 0.475 3.792 4.176 |
| VASP | supercell | hse06 | 420 eV | 65 | one point |  | −423.16788 | 0.635 2.429 4.131 4.149 |
